# Thermal expansion and heat capacity: Sc3Si2As3F32, polymorph S3

The nominal charges in Sc3Si2As3F32 are Sc +3, Si +4, As +5 and F -1.

The phonons here are calculated in the learned interatomic potential that was used for the structure search.

## Polymorph S3

The structure (P1, 40 atoms) was taken from DFT and relaxed again in the learned potential, since phonons need a structure at rest in the forces that are used. Its volume went from 14.003 to 14.392 Å³ per atom, a change of 2.8%, and the furthest that an atom moved within the cell was 0.162 Å. The conventional cell is then a = 7.375, b = 7.553 and c = 11.363 Å, with α = 77.1°, β = 72.0° and γ = 75.5°.

The force constants come from moving each of the 40 atoms of the primitive cell by ±0.02 Å along three axes, in a supercell of 2840 atoms whose shortest repeat is 36.7 Å. On a mesh of 8×8×6 wave vectors, which avoids Γ, the frequencies reach 32.10 THz and average 10.80 THz. As interpolated, the lowest is imaginary, at 0.50i THz, and the 0.07% of the modes that are imaginary or under 0.1 THz are left out of every sum.

The softest interpolated modes were calculated again in supercells that hold their wave vectors, which are given in the conventional cell's reciprocal axes.

| q | Atoms in the supercell | Lowest mode as interpolated (THz) | Calculated directly (THz) |
| --- | --- | --- | --- |
| (−2/9, −1/9, −1/9) | 360 | 0.51i | 0.30 |
| (0, 0, 1/2) | 80 | 0.50i | 0.24 |
| (1/5, 1/5, 1/5) | 200 | 0.52i | 0.25 |

The harmonic modes give the following.

| T (K) | Heat capacity at a fixed cell (J/(K mol of atoms)) | Vibrational entropy (J/(K mol of atoms)) |
| --- | --- | --- |
| 50 | 4.90 | 3.81 |
| 100 | 9.08 | 8.51 |
| 150 | 12.68 | 12.91 |
| 200 | 15.41 | 16.95 |
| 250 | 17.43 | 20.61 |
| 300 | 18.92 | 23.93 |
| 350 | 20.05 | 26.94 |
| 400 | 20.92 | 29.67 |
| 450 | 21.58 | 32.18 |
| 500 | 22.11 | 34.48 |
| 600 | 22.85 | 38.58 |
| 700 | 23.35 | 42.14 |
| 800 | 23.69 | 45.28 |
| 900 | 23.93 | 48.09 |
| 1000 | 24.11 | 50.62 |

As a test, six supercells were drawn from the harmonic phonons' own distribution of displacements, with zero-point motion. This is the rms force that the harmonic constants miss in them, as a share of the whole, at the first of 100, 300 and 600 K where it passes 40%. The test's supercell is smaller than the phonons', and has harmonic constants of its own. A large share need not shift an element's mean frequency much.

| T (K) | All atoms of S3 | F | Si | Sc | As |
| --- | --- | --- | --- | --- | --- |
| 300 | 57% | 66% | 44% | 29% | 32% |

Polymorph S3's thermal expansion couldn't be calculated. To first order, warming to 300 K would strain it by 1.8% in the mean and 7.6% along one direction, and that theory is used only up to 1.7% and 3%. On the 8×8×6 mesh that gives the expansion, which can miss softer modes between its points, its lowest interpolated branch reaches 0.50i THz, and so soft a branch can make the strains from warming far too large. With the force constants interpolated between the supercell's own wave vectors, S3 has imaginary modes down to 0.52i THz, which are left out of any sum that meets them. At q = (1/5, 1/5, 1/5) in the conventional cell's reciprocal axes, interpolation gives 0.52i THz, and a supercell that holds that wave vector gives 0.25 THz. So that mode is an artefact of the interpolation. False softness tends to overstate the atoms' thermal motion, and makes other values that hang on the lowest modes less sure. In S3 57% of the rms force at 300 K isn't harmonic, so its values at that temperature and above are rough. No separate long-range electric term is added to the phonons, so the splitting of longitudinal from transverse optical modes is missing at Γ and rough near it. Values above room temperature assume that the phase survives.
